# Phonons of Y2Ti3H18 in DFT: Y2Ti3Pb3H30

Calculated with VASP (r²SCAN+rVV10) and phonopy.

## The displacements

| Run | Atom | Displacement (Å) | Energy above the undisplaced cell (meV) | Restoring force over displacement (eV/Å²) | Electronic steps |
| --- | --- | --- | --- | --- | --- |
| 1 | H 1 | 0.0006 0.0182 0.0083 | 0.90 | 4.397 | 11 |
| 2 | H 1 | 0.0135 0.0000 −0.0148 | 0.29 | 1.645 | 11 |
| 3 | H 1 | −0.0146 0.0000 −0.0137 | 1.16 | 5.820 | 11 |
| 4 | H 5 | 0.0006 0.0182 0.0083 | 0.65 | 3.593 | 14 |
| 5 | H 5 | 0.0135 0.0000 −0.0148 | 1.53 | 6.473 | 14 |
| 6 | H 5 | −0.0146 0.0000 −0.0137 | 0.93 | 4.696 | 14 |
| 7 | H 9 | 0.0006 0.0182 0.0083 | 0.71 | 4.692 | 14 |
| 8 | H 9 | 0.0135 0.0000 −0.0148 | 1.36 | 5.456 | 16 |
| 9 | H 9 | −0.0146 0.0000 −0.0137 | 1.33 | 5.280 | 13 |
| 10 | H 13 | 0.0006 0.0182 0.0083 | 0.34 | 2.142 | 17 |
| 11 | H 13 | 0.0135 0.0000 −0.0148 | 0.64 | 2.907 | 21 |
| 12 | H 13 | −0.0146 0.0000 −0.0137 | 1.75 | 7.459 | 11 |
| 13 | H 17 | 0.0006 0.0182 0.0083 | 1.48 | 7.342 | 11 |
| 14 | H 17 | 0.0135 0.0000 −0.0148 | 1.11 | 5.162 | 12 |
| 15 | H 17 | −0.0146 0.0000 −0.0137 | 0.30 | 1.989 | 17 |
| 16 | H 21 | 0.0006 0.0182 0.0083 | 1.50 | 7.120 | 18 |
| 17 | H 21 | 0.0135 0.0000 −0.0148 | 0.77 | 4.918 | 11 |
| 18 | H 21 | −0.0146 0.0000 −0.0137 | 0.76 | 3.386 | 14 |
| 19 | H 25 | 0.0006 0.0182 0.0083 | 1.13 | 6.584 | 15 |
| 20 | H 25 | 0.0135 0.0000 −0.0148 | 1.37 | 6.967 | 16 |
| 21 | H 25 | −0.0146 0.0000 −0.0137 | 1.21 | 5.593 | 14 |
| 22 | H 29 | 0.0006 0.0182 0.0083 | 0.87 | 5.707 | 14 |
| 23 | H 29 | 0.0135 0.0000 −0.0148 | 1.13 | 5.813 | 13 |
| 24 | H 29 | −0.0146 0.0000 −0.0137 | 1.27 | 5.590 | 17 |
| 25 | H 33 | 0.0006 0.0182 0.0083 | 1.09 | 5.271 | 13 |
| 26 | H 33 | 0.0135 0.0000 −0.0148 | 1.00 | 4.713 | 13 |
| 27 | H 33 | −0.0146 0.0000 −0.0137 | 0.66 | 3.243 | 11 |
| 28 | H 37 | 0.0006 0.0182 0.0083 | 1.29 | 6.876 | 11 |
| 29 | H 37 | 0.0135 0.0000 −0.0148 | 1.00 | 4.718 | 13 |
| 30 | H 37 | −0.0146 0.0000 −0.0137 | 0.69 | 3.247 | 14 |
| 31 | H 41 | 0.0006 0.0182 0.0083 | 1.29 | 5.572 | 18 |
| 32 | H 41 | 0.0135 0.0000 −0.0148 | 1.14 | 5.812 | 15 |
| 33 | H 41 | −0.0146 0.0000 −0.0137 | 1.27 | 5.587 | 14 |
| 34 | H 45 | 0.0006 0.0182 0.0083 | 0.51 | 2.721 | 15 |
| 35 | H 45 | 0.0135 0.0000 −0.0148 | 0.38 | 1.830 | 14 |
| 36 | H 45 | −0.0146 0.0000 −0.0137 | 1.81 | 8.704 | 16 |
| 37 | H 49 | 0.0006 0.0182 0.0083 | 0.39 | 2.331 | 14 |
| 38 | H 49 | 0.0135 0.0000 −0.0148 | 1.36 | 5.437 | 14 |
| 39 | H 49 | −0.0146 0.0000 −0.0137 | 1.30 | 5.275 | 11 |
| 40 | H 53 | 0.0006 0.0182 0.0083 | 0.74 | 2.980 | 16 |
| 41 | H 53 | 0.0135 0.0000 −0.0148 | 1.36 | 6.970 | 19 |
| 42 | H 53 | −0.0146 0.0000 −0.0137 | 1.21 | 5.603 | 14 |
| 43 | H 57 | 0.0006 0.0182 0.0083 | 0.54 | 3.123 | 15 |
| 44 | H 57 | 0.0135 0.0000 −0.0148 | 0.64 | 2.903 | 16 |
| 45 | H 57 | −0.0146 0.0000 −0.0137 | 1.75 | 7.469 | 11 |
| 46 | H 61 | 0.0006 0.0182 0.0083 | 0.89 | 4.617 | 11 |
| 47 | H 61 | 0.0135 0.0000 −0.0148 | 0.75 | 4.928 | 11 |
| 48 | H 61 | −0.0146 0.0000 −0.0137 | 0.70 | 3.389 | 11 |
| 49 | H 65 | 0.0006 0.0182 0.0083 | 1.12 | 5.793 | 14 |
| 50 | H 65 | 0.0135 0.0000 −0.0148 | 1.52 | 6.493 | 14 |
| 51 | H 65 | −0.0146 0.0000 −0.0137 | 0.92 | 4.690 | 13 |
| 52 | H 69 | 0.0006 0.0182 0.0083 | 1.44 | 7.297 | 11 |
| 53 | H 69 | 0.0135 0.0000 −0.0148 | 0.30 | 1.645 | 14 |
| 54 | H 69 | −0.0146 0.0000 −0.0137 | 1.17 | 5.817 | 12 |
| 55 | Ti 73 | 0.0006 0.0182 0.0083 | 5.91 | 29.686 | 12 |
| 56 | Ti 73 | 0.0135 0.0000 −0.0148 | 6.34 | 30.517 | 12 |
| 57 | Ti 73 | −0.0146 0.0000 −0.0137 | 5.31 | 28.574 | 16 |
| 58 | Ti 77 | 0.0006 0.0182 0.0083 | 4.97 | 21.857 | 14 |
| 59 | Ti 77 | 0.0135 0.0000 −0.0148 | 2.91 | 21.024 | 18 |
| 60 | Ti 77 | −0.0146 0.0000 −0.0137 | 4.01 | 23.703 | 14 |
| 61 | Ti 81 | 0.0006 0.0182 0.0083 | 6.04 | 29.634 | 12 |
| 62 | Ti 81 | 0.0135 0.0000 −0.0148 | 6.34 | 30.540 | 40 |
| 63 | Ti 81 | −0.0146 0.0000 −0.0137 | 5.32 | 28.597 | 20 |
| 64 | Y 85 | 0.0006 0.0182 0.0083 | 1.82 | 9.081 | 19 |
| 65 | Y 85 | 0.0135 0.0000 −0.0148 | 1.18 | 5.601 | 17 |
| 66 | Y 85 | −0.0146 0.0000 −0.0137 | 1.59 | 8.468 | 13 |
| 67 | Y 89 | 0.0006 0.0182 0.0083 | 1.74 | 8.615 | 13 |
| 68 | Y 89 | 0.0135 0.0000 −0.0148 | 1.19 | 5.599 | 16 |
| 69 | Y 89 | −0.0146 0.0000 −0.0137 | 1.58 | 8.418 | 15 |
| 70 | H 1 | −0.0006 −0.0182 −0.0083 | 0.88 | 4.545 | 20 |
| 71 | H 1 | −0.0135 0.0000 0.0148 | 0.32 | 1.644 | 11 |
| 72 | H 1 | 0.0146 0.0000 0.0137 | 1.12 | 5.625 | 13 |
| 73 | H 5 | −0.0006 −0.0182 −0.0083 | 0.81 | 3.693 | 14 |
| 74 | H 5 | −0.0135 0.0000 0.0148 | 1.11 | 6.670 | 15 |
| 75 | H 5 | 0.0146 0.0000 0.0137 | 0.92 | 4.754 | 11 |
| 76 | H 9 | −0.0006 −0.0182 −0.0083 | 1.22 | 4.947 | 14 |
| 77 | H 9 | −0.0135 0.0000 0.0148 | 0.83 | 5.494 | 17 |
| 78 | H 9 | 0.0146 0.0000 0.0137 | 0.74 | 5.244 | 11 |
| 79 | H 13 | −0.0006 −0.0182 −0.0083 | 0.51 | 2.152 | 11 |
| 80 | H 13 | −0.0135 0.0000 0.0148 | 0.52 | 2.890 | 14 |
| 81 | H 13 | 0.0146 0.0000 0.0137 | 1.34 | 8.019 | 12 |
| 82 | H 17 | −0.0006 −0.0182 −0.0083 | 1.49 | 7.589 | 14 |
| 83 | H 17 | −0.0135 0.0000 0.0148 | 1.04 | 5.638 | 11 |
| 84 | H 17 | 0.0146 0.0000 0.0137 | 0.51 | 2.062 | 14 |
| 85 | H 21 | −0.0006 −0.0182 −0.0083 | 1.26 | 6.720 | 11 |
| 86 | H 21 | −0.0135 0.0000 0.0148 | 1.20 | 4.970 | 24 |
| 87 | H 21 | 0.0146 0.0000 0.0137 | 0.56 | 3.281 | 11 |
| 88 | H 25 | −0.0006 −0.0182 −0.0083 | 1.46 | 6.393 | 15 |
| 89 | H 25 | −0.0135 0.0000 0.0148 | 1.34 | 6.758 | 11 |
| 90 | H 25 | 0.0146 0.0000 0.0137 | 1.05 | 5.685 | 15 |
| 91 | H 29 | −0.0006 −0.0182 −0.0083 | 1.42 | 5.768 | 14 |
| 92 | H 29 | −0.0135 0.0000 0.0148 | 1.13 | 5.675 | 11 |
| 93 | H 29 | 0.0146 0.0000 0.0137 | 0.96 | 5.583 | 17 |
| 94 | H 33 | −0.0006 −0.0182 −0.0083 | 1.02 | 5.287 | 11 |
| 95 | H 33 | −0.0135 0.0000 0.0148 | 0.85 | 4.692 | 11 |
| 96 | H 33 | 0.0146 0.0000 0.0137 | 0.56 | 3.157 | 11 |
| 97 | H 37 | −0.0006 −0.0182 −0.0083 | 1.50 | 7.073 | 12 |
| 98 | H 37 | −0.0135 0.0000 0.0148 | 0.87 | 4.686 | 11 |
| 99 | H 37 | 0.0146 0.0000 0.0137 | 0.60 | 3.158 | 15 |
| 100 | H 41 | −0.0006 −0.0182 −0.0083 | 0.89 | 5.420 | 13 |
| 101 | H 41 | −0.0135 0.0000 0.0148 | 1.16 | 5.668 | 29 |
| 102 | H 41 | 0.0146 0.0000 0.0137 | 0.97 | 5.586 | 13 |
| 103 | H 45 | −0.0006 −0.0182 −0.0083 | 0.58 | 2.717 | 14 |
| 104 | H 45 | −0.0135 0.0000 0.0148 | 0.33 | 1.823 | 11 |
| 105 | H 45 | 0.0146 0.0000 0.0137 | 1.55 | 8.093 | 14 |
| 106 | H 49 | −0.0006 −0.0182 −0.0083 | 0.55 | 2.336 | 14 |
| 107 | H 49 | −0.0135 0.0000 0.0148 | 0.84 | 5.486 | 16 |
| 108 | H 49 | 0.0146 0.0000 0.0137 | 0.77 | 5.223 | 17 |
| 109 | H 53 | −0.0006 −0.0182 −0.0083 | 0.40 | 3.011 | 11 |
| 110 | H 53 | −0.0135 0.0000 0.0148 | 1.37 | 6.726 | 17 |
| 111 | H 53 | 0.0146 0.0000 0.0137 | 1.05 | 5.688 | 23 |
| 112 | H 57 | −0.0006 −0.0182 −0.0083 | 0.71 | 3.128 | 11 |
| 113 | H 57 | −0.0135 0.0000 0.0148 | 0.51 | 2.889 | 11 |
| 114 | H 57 | 0.0146 0.0000 0.0137 | 1.34 | 8.017 | 12 |
| 115 | H 61 | −0.0006 −0.0182 −0.0083 | 0.92 | 4.510 | 17 |
| 116 | H 61 | −0.0135 0.0000 0.0148 | 1.21 | 4.981 | 14 |
| 117 | H 61 | 0.0146 0.0000 0.0137 | 0.58 | 3.287 | 16 |
| 118 | H 65 | −0.0006 −0.0182 −0.0083 | 1.12 | 5.640 | 11 |
| 119 | H 65 | −0.0135 0.0000 0.0148 | 1.11 | 6.671 | 17 |
| 120 | H 65 | 0.0146 0.0000 0.0137 | 0.96 | 4.747 | 25 |
| 121 | H 69 | −0.0006 −0.0182 −0.0083 | 1.53 | 7.577 | 12 |
| 122 | H 69 | −0.0135 0.0000 0.0148 | 0.36 | 1.642 | 14 |
| 123 | H 69 | 0.0146 0.0000 0.0137 | 1.11 | 5.610 | 11 |
| 124 | Ti 73 | −0.0006 −0.0182 −0.0083 | 6.00 | 29.874 | 14 |
| 125 | Ti 73 | −0.0135 0.0000 0.0148 | 5.86 | 30.644 | 11 |
| 126 | Ti 73 | 0.0146 0.0000 0.0137 | 6.04 | 28.240 | 14 |
| 127 | Ti 77 | −0.0006 −0.0182 −0.0083 | 3.78 | 21.971 | 19 |
| 128 | Ti 77 | −0.0135 0.0000 0.0148 | 5.37 | 20.356 | 17 |
| 129 | Ti 77 | 0.0146 0.0000 0.0137 | 5.58 | 24.198 | 19 |
| 130 | Ti 81 | −0.0006 −0.0182 −0.0083 | 5.67 | 29.018 | 11 |
| 131 | Ti 81 | −0.0135 0.0000 0.0148 | 5.89 | 30.639 | 40 |
| 132 | Ti 81 | 0.0146 0.0000 0.0137 | 6.04 | 28.263 | 14 |
| 133 | Y 85 | −0.0006 −0.0182 −0.0083 | 1.77 | 8.858 | 16 |
| 134 | Y 85 | −0.0135 0.0000 0.0148 | 1.05 | 5.589 | 11 |
| 135 | Y 85 | 0.0146 0.0000 0.0137 | 1.84 | 8.684 | 22 |
| 136 | Y 89 | −0.0006 −0.0182 −0.0083 | 1.73 | 8.739 | 14 |
| 137 | Y 89 | −0.0135 0.0000 0.0148 | 1.07 | 5.610 | 14 |
| 138 | Y 89 | 0.0146 0.0000 0.0137 | 1.82 | 8.600 | 15 |

## The run that the report quotes

```
DAV:   8    -0.624462436832E+03    0.27109E-03   -0.45750E-04  6776   0.146E-01    0.337E-01
DAV:   9    -0.624462314734E+03    0.12210E-03   -0.19663E-04  6856   0.818E-02    0.185E-01
DAV:  10    -0.624462282936E+03    0.31797E-04   -0.43282E-05  6200   0.363E-02    0.130E-01
DAV:  11    -0.624462260648E+03    0.22289E-04   -0.19897E-05  5456   0.305E-02    0.877E-02
DAV:  12    -0.624462244755E+03    0.15893E-04   -0.27070E-05  5880   0.285E-02    0.452E-02
DAV:  13    -0.624462239482E+03    0.52731E-05   -0.78746E-06  4200   0.213E-02    0.169E-02
DAV:  14    -0.624462239614E+03   -0.13247E-06   -0.17432E-05  4448   0.144E-02
   1 F= -.62446224E+03 E0= -.62446224E+03  d E =-.646403E-12
```

```
  FREE ENERGIE OF THE ION-ELECTRON SYSTEM (eV)
  ---------------------------------------------------
  free  energy   TOTEN  =      -624.46223961 eV

  energy  without entropy=     -624.46223961  energy(sigma->0) =     -624.46223961
 POSITION                                       TOTAL-FORCE (eV/Angst)
 -----------------------------------------------------------------------------------
     -1.89428      4.54759     -5.44746         0.023360     -0.067593      0.005581
      1.25208      4.54759     -8.89272         0.001628     -0.001992     -0.000310
      1.77535      4.54759     -1.98729         0.000446     -0.000687     -0.001643
      4.92172      4.54759     -5.43255         0.001507     -0.001188     -0.000845
     -5.66885      6.53451     -4.42921        -0.008541      0.000466      0.007428
     -2.52248      6.53451     -7.87446        -0.018150     -0.027396      0.001935
     -1.99922      6.53451     -0.96903        -0.007637      0.001675      0.007832
      1.14715      6.53451     -4.41429        -0.007935      0.001597      0.007713
     -0.83155      1.23376     -2.92208         0.000676      0.004219      0.018973
      2.31482      1.23376     -6.36734         0.000999      0.004124      0.018775
     -4.50118      1.23376     -6.38225        -0.000271      0.004283      0.018140
     -1.35481      1.23376     -9.82751         0.001000      0.003888      0.018127
     -3.89005      2.04872     -4.06032         0.007117      0.000107      0.010272
     -0.74368      2.04872     -7.50558         0.006555      0.000134      0.010468
     -0.22041      2.04872     -0.60015         0.006533     -0.000061      0.010592
      2.92595      2.04872     -4.04541         0.006284      0.000467      0.009410
      0.70718      0.00000     -5.67465        -0.005807     -0.000094     -0.001102
      3.85354      0.00000     -9.11991        -0.005717      0.000094     -0.000977
     -2.96246      0.00000     -9.13482        -0.013107     -0.055017     -0.021528
      0.18391      0.00000    -12.58008        -0.006189      0.000058     -0.000281
     -1.83980      4.37923     -0.49241         0.010239     -0.003055     -0.004209
      1.30656      4.37923     -3.93766         0.010218     -0.002783     -0.004957
     -5.50944      4.37923     -3.95258         0.011331     -0.003362     -0.005953
     -2.36307      4.37923     -7.39784         0.028407     -0.099863     -0.069062
     -0.75268      6.46760     -2.39120         0.004584      0.009219      0.002315
      2.39368      6.46760     -5.83646         0.004055      0.009263      0.002589
     -4.42232      6.46760     -5.85138         0.038364     -0.030554     -0.024600
     -1.27595      6.46760     -9.29663         0.004931      0.009154      0.000883
      0.47905      1.47598     -4.49209         0.006269      0.012480      0.004073
      3.62542      1.47598     -7.93735         0.006165      0.012381      0.003951
     -3.19058      1.47598     -7.95226         0.006525      0.013474      0.003468
     -0.04422      1.47598    -11.39752         0.006385      0.011655      0.005036
     -0.21269      4.36078     -2.32288        -0.000083     -0.003065      0.003257
      2.93367      4.36078     -5.76814         0.000012     -0.003415      0.003189
     -3.88232      4.36078     -5.78306        -0.035534     -0.085213      0.006419
     -0.73596      4.36078     -9.22831        -0.001352     -0.003619      0.004488
     -3.62069      3.16483     -2.33035        -0.000313      0.002966      0.003306
     -0.47433      3.16483     -5.77560         0.000995      0.001957      0.003169
      0.04894      3.16483      1.12983        -0.001088      0.002433      0.003484
      3.19530      3.16483     -2.31543        -0.000669      0.004290      0.003328
     -2.92895      6.04963     -4.49955         0.012566     -0.038602     -0.045790
      0.21742      6.04963     -7.94480         0.006655     -0.011971      0.003337
      0.74069      6.04963     -1.03937         0.007411     -0.013042      0.003893
      3.88705      6.04963     -4.48463         0.006549     -0.013308      0.005446
      0.70258      0.00000     -3.19611         0.002263     -0.000081      0.002875
      3.84895      0.00000     -6.64137         0.002923     -0.000153      0.003090
     -2.96705      0.00000     -6.65629         0.005442     -0.001611      0.004052
      0.17931      0.00000    -10.10154         0.002355     -0.001489      0.003637
     -4.23954      6.29186     -2.92954        -0.000641     -0.005903      0.019764
     -1.09318      6.29186     -6.37480        -0.018336     -0.030497      0.015844
     -0.56991      6.29186      0.53063         0.002052     -0.004834      0.018853
      2.57646      6.29186     -2.91463         0.001309     -0.004748      0.019848
     -1.01431      1.05802     -5.84392         0.004102     -0.008766      0.002385
      2.13205      1.05802     -9.28917         0.004280     -0.009269      0.002451
      2.65532      1.05802     -2.38374         0.004899     -0.010801      0.001558
      5.80168      1.05802     -5.82900         0.004093     -0.009686      0.003752
     -0.48205      5.47689     -4.05287         0.004931     -0.000793      0.008304
      2.66432      5.47689     -7.49812         0.006806      0.000191      0.010753
     -4.15168      5.47689     -7.51304        -0.023847     -0.040848     -0.034953
     -1.00532      5.47689    -10.95830         0.006719     -0.000801      0.009955
     -2.10144      3.14638     -3.94512         0.010508      0.003762     -0.005580
      1.04493      3.14638     -7.39038         0.010221      0.003057     -0.005044
      1.56819      3.14638     -0.48495         0.009644      0.003285     -0.004779
      4.71456      3.14638     -3.93021         0.011412      0.003683     -0.007274
     -2.26085      0.99110     -4.42175        -0.007949     -0.000702      0.006950
      0.88551      0.99110     -7.86700        -0.007715     -0.001531      0.007398
     -5.93048      0.99110     -7.88192        -0.007813     -0.001109      0.008289
     -2.78412      0.99110    -11.32718        -0.006009     -0.006343      0.005612
     -1.63265      2.97802     -1.99475         0.001717      0.001417     -0.000920
      1.51372      2.97802     -5.44001         0.001403      0.001759     -0.000643
     -5.30228      2.97802     -5.45492        -0.000705     -0.000787     -0.000881
     -2.15591      2.97802     -8.90018         0.002448      0.001253     -0.001756
     -2.86353      5.71021     -6.31651        -0.011197      0.547107      0.246735
      0.28346      5.72838     -9.75343        -0.020880      0.008205     -0.004514
      0.80673      5.72838     -2.84800        -0.022544      0.003210     -0.004393
      3.95310      5.72838     -6.29326        -0.021516      0.003270     -0.004655
     -0.60907      0.00000     -4.35600         0.016520      0.000375     -0.071835
      2.53730      0.00000     -7.80126         0.016009      0.001075     -0.071522
     -4.27870      0.00000     -7.81617         0.037056     -0.021141     -0.103444
     -1.13233      0.00000    -11.26143         0.013939     -0.002639     -0.070872
     -2.60127      1.79724     -2.85546        -0.022116     -0.004589     -0.004216
      0.54510      1.79724     -6.30071        -0.022460     -0.004285     -0.003899
     -6.27090      1.79724     -6.31563        -0.020275     -0.005582     -0.003776
     -3.12453      1.79724     -9.76089        -0.025894     -0.010940      0.006030
      1.03112      2.53237     -2.58488        -0.004210     -0.000536     -0.001457
      4.17749      2.53237     -6.03013        -0.006046      0.001776     -0.000477
     -2.63851      2.53237     -6.04505        -0.004544     -0.040414      0.002031
      0.50786      2.53237     -9.49031        -0.007616      0.000823     -0.002667
     -2.37687      4.99324     -2.59233        -0.009721      0.004294     -0.000783
      0.76949      4.99324     -6.03759        -0.000706      0.000841     -0.002771
      1.29276      4.99324      0.86784        -0.017348      0.000897      0.000512
      4.43912      4.99324     -2.57742        -0.008331     -0.003909     -0.027191
 -----------------------------------------------------------------------------------
    total drift:                                0.001003      0.000173      0.002346
```

## Frequencies at the wave vectors that the supercell holds, in THz

(0.000, 0.500, 0.500): 2.13 2.55 2.66 3.37 3.85 4.04 4.68 5.79 6.40 6.51 6.99 7.55 8.94 9.51 10.08 11.62 12.29 14.80 15.18 15.58 16.34 16.43 18.39 18.70 19.57 22.27 22.54 23.52 23.70 24.84 24.90 26.08 26.21 26.48 26.71 27.27 27.61 27.94 32.32 32.65 33.58 33.74 34.75 35.41 35.79 35.95 36.55 39.65 39.77 40.39 40.69 41.50 42.18 43.14 43.42 43.53 43.96 44.30 44.37 44.69 44.92 45.14 45.54 46.45 46.67 47.54 48.21 48.77 50.36

(0.500, 0.000, 0.000): 2.91 3.25 3.29 3.73 3.97 4.22 5.74 5.87 5.91 6.65 6.77 7.44 8.49 9.41 9.81 12.04 13.10 14.53 15.34 15.63 16.56 19.06 19.81 20.09 20.63 21.48 22.69 23.16 23.57 25.01 25.25 25.51 25.68 26.02 26.97 27.08 27.41 28.54 32.34 32.97 33.87 34.40 34.72 35.08 36.39 36.59 38.08 39.29 40.28 40.32 41.87 42.39 42.60 42.80 43.33 43.44 43.81 44.00 44.42 44.67 45.18 45.42 45.79 46.62 46.76 46.95 47.95 48.17 48.54

(0.500, 0.500, 0.500): 2.99 3.26 3.83 3.87 4.13 4.17 5.91 6.20 6.33 6.56 6.90 7.18 8.30 9.28 9.79 11.10 12.78 13.60 14.87 15.75 17.03 18.68 19.64 20.23 20.58 21.04 22.63 23.34 23.50 24.87 24.97 25.42 25.59 25.92 27.29 27.43 27.44 28.46 31.89 32.67 34.01 34.55 34.95 35.52 35.76 36.09 38.22 39.49 40.06 40.31 41.17 42.20 42.65 42.83 43.57 43.81 44.18 44.22 44.42 44.46 44.87 45.00 45.42 46.72 46.74 47.14 47.90 48.06 48.91

Further known sources of error: the phonons' missing dipole–dipole term.
